# The study of a defect for F2-1: TaVAu2O6

Its self-consistent runs, the preliminary ones and those for corrections included. Energies and band edges depend on the cutoff and k-points, and different programs and functionals share no zero. A gap that is reported also takes in k-points off these meshes
| Program | Functional | Cutoff (eV) | Cell | Å³/atom | k-points | Energy (eV) | Band edges on its mesh (eV) | Pressure (GPa) | Largest force (eV/Å) |
| --- | --- | --- | --- | --- | --- | --- | --- | --- | --- |
| Our DFT code | r2scan+rvv10 | 500 | Au4Ta2V2O12 | 13.321 | 14 | −85184.44642 | 10.5049 11.6495 | −0.470 | 0.1400 |
| Our DFT code | r2scan+rvv10 | 500 | Au4Ta2V2O12 | 13.297 | 14 | −85184.44879 | 10.5536 11.7103 | −0.010 | 0.0064 |
| Our DFT code | r2scan+rvv10 | 500 | Au4Ta2V2O12 | 13.297 | 44 | −85184.44999 | 10.7393 11.6278 | −0.012 | 0.0070 |
| Our DFT code | r2scan (the frozen core as stored) | 500 | Au4Ta2V2O12 | 13.297 | 14 | −85207.38721 | 10.5677 11.7284 | 1.455 | 0.0767 |
| Our DFT code | r2scan (the frozen core as stored) | 500 | Au4Ta2V2O12 | 13.297 | 44 | −85207.38840 | 10.7522 11.6471 | 1.453 | 0.0748 |
| Our DFT code | r2scan (the frozen core as stored) | 500 | Au4Ta2V2O12 | 13.297 | 44 | −85207.38840 | 10.7522 11.6471 |  |  |
| Our DFT code | hse06 (the frozen core as stored) | 500 | Au4Ta2V2O12 | 13.297 | 20 | −85108.17254 | 10.4708 11.9842 |  |  |
| Our DFT code | r2scan (the frozen core as stored) | 500 | Au4Ta2V2O12 | 13.297 | 24 | −85207.38863 | 10.7409 11.6906 | 1.454 | 0.0742 |
| VASP | r2scan | 420 | Au4Ta2V2O12 | 13.297 | 24 | −437.99581 |  | 0.734 | 0.4682 |
| VASP | r2scan+rvv10 | 420 | Au4Ta2V2O12 | 13.297 | 24 | −433.71324 |  | −0.578 | 0.5177 |
| Our DFT code | r2scan | 500 | Au4Ta2V2O12 | 13.297 | 14 | −85207.36107 | 10.5707 11.7337 | 1.560 | 0.0606 |
| Our DFT code | r2scan | 500 | Au4Ta2V2O12 | 13.297 | 44 | −85207.36226 | 10.7552 11.6523 | 1.558 | 0.0600 |
| Our DFT code | r2scan | 500 | Au4Ta2V2O12 | 13.297 | 30 | −85207.36214 | 10.6202 11.6844 |  |  |
| VASP | r2scan+rvv10 | 420 | Au1 | 17.537 | 104 | −50.38272 |  | −1.647 | 0.0000 |
| VASP | r2scan+rvv10 | 420 | H2 | 764.940 | 1 | −6.80923 |  | −0.011 | 0.0265 |
| VASP | r2scan+rvv10 | 420 | Ta1 | 18.044 | 104 | −48.41503 |  | −0.911 | 0.0000 |
| VASP | r2scan+rvv10 | 420 | V1 | 13.261 | 145 | −13.81436 |  | −1.153 | 0.0000 |
| Our DFT code | r2scan+rvv10 (spin) | 500 | Au4O6 | 13.332 | 20 | −56037.39884 | 10.7423 12.1685 | −2.607 | 0.1681 |
| Our DFT code | r2scan+rvv10 | 500 | Au4O6 | 12.969 | 16 | −56037.43993 | 11.2648 12.7080 | 0.026 | 0.0157 |
| Our DFT code | r2scan+rvv10 | 500 | Au4O6 | 12.969 | 72 | −56037.44053 | 11.2730 12.6275 | 0.026 | 0.0155 |
| Our DFT code | r2scan+rvv10 (spin) | 500 | Ta8V8O40 | 16.388 | 6 | −125646.98796 | 2.7306 5.2665 | −0.913 | 0.3315 |
| Our DFT code | r2scan+rvv10 | 500 | Ta8V8O40 | 15.866 | 6 | −125647.12404 | 2.9049 5.6821 | −0.005 | 0.0254 |
| Our DFT code | r2scan+rvv10 | 500 | Ta8V8O40 | 15.866 | 15 | −125647.12446 | 2.9049 5.6821 | −0.005 | 0.0254 |
| Our DFT code | r2scan+rvv10 (spin) | 500 | H24O12 | 7.553 | 12 | −7207.64828 | −2.0954 4.0265 | 0.413 | 0.0492 |
| Our DFT code | r2scan+rvv10 | 500 | H24O12 | 7.582 | 8 | −7207.65258 | −2.1092 3.9971 | 0.154 | 0.0219 |
| Our DFT code | r2scan+rvv10 | 500 | H24O12 | 7.654 | 8 | −7207.65483 | −2.1714 3.9177 | −0.004 | 0.0029 |
| Our DFT code | r2scan+rvv10 | 500 | H24O12 | 7.654 | 28 | −7207.65491 | −2.1754 3.9177 | −0.004 | 0.0029 |
| Our DFT code | r2scan+rvv10 (spin) | 500 | V4O10 | 12.552 | 20 | −17356.50133 | 4.1128 6.1113 | −3.920 | 1.0243 |
| Our DFT code | r2scan+rvv10 | 500 | V4O10 | 12.362 | 15 | −17356.56164 | 4.2869 6.3654 | −0.071 | 0.0209 |
| Our DFT code | r2scan+rvv10 | 500 | V4O10 | 12.332 | 15 | −17356.56194 | 4.3284 6.3938 | −0.014 | 0.0020 |
| Our DFT code | r2scan+rvv10 | 500 | V4O10 | 12.332 | 56 | −17356.56189 | 4.3350 6.3938 | −0.014 | 0.0020 |

Its other runs
| Program | Run | Functional | Cutoff or basis | Atoms | k-mesh | Charge | Energy (eV) | Levels round the gap (eV) |
| --- | --- | --- | --- | --- | --- | --- | --- | --- |
| VASP | supercell | pbesol | 420 eV | 80 | one point |  | −632.11307 | 3.606 3.711 4.896 4.899 |
| VASP | supercell | pbesol | 420 eV | 80 | one point |  | −631.83115 | 3.355 3.478 4.617 4.663 |
| VASP | supercell | pbesol | 420 eV | 80 | one point |  | −632.22104 | 3.369 3.471 4.614 4.665 |
| VASP | supercell | pbesol | 420 eV | 80 | one point |  | −631.48476 | 3.332 3.448 4.337 4.675 |
| VASP | supercell | pbesol | 420 eV | 80 | one point | +2 | −639.01344 | 3.182 3.268 3.328 4.625 |
| VASP | supercell | pbesol | 420 eV | 80 | one point | +2 | −637.74550 | 3.049 3.222 3.246 4.359 |
| VASP | supercell | pbesol | 420 eV | 80 | one point | +2 | −636.94604 | 3.330 3.496 4.201 4.590 |
| VASP | supercell | pbesol | 420 eV | 80 | one point | -2 | −622.72892 | 3.393 3.960 4.630 4.692 |
| VASP | supercell | pbesol | 420 eV | 80 | one point | -2 | −622.72885 | 3.393 3.949 4.631 4.692 |
| VASP | supercell | pbesol | 420 eV | 80 | one point | -2 | −622.69481 | 3.365 3.838 4.591 4.662 |
| VASP | supercell | pbesol | 420 eV | 80 | one point |  | −631.11381 | 3.339 3.400 4.366 4.679 |
| VASP | supercell | pbesol | 420 eV | 80 | one point | -1 | −627.61136 | 3.460 4.607 4.690 4.715; 3.388 3.470 4.722 4.753 |
| VASP | supercell | pbesol | 420 eV | 80 | one point | -1 | −626.80391 | 3.384 4.141 4.647 4.687; 3.331 3.394 4.301 4.670 |
| VASP | supercell | pbesol | 420 eV | 80 | one point | -1 | −627.60152 | 3.459 4.614 4.692 4.716; 3.389 3.469 4.724 4.757 |
| VASP | supercell | pbesol | 420 eV | 80 | one point | +1 | −635.66888 | 3.303 3.365 4.618 4.662; 3.252 3.339 3.425 4.627 |
| VASP | supercell | pbesol | 420 eV | 80 | one point | +1 | −635.63163 | 3.295 3.352 4.551 4.668; 3.238 3.328 3.414 4.560 |
| VASP | supercell | pbesol | 420 eV | 80 | one point | +1 | −635.65808 | 3.304 3.364 4.614 4.654; 3.250 3.339 3.425 4.623 |
| VASP | supercell | r2scan+rvv10 | 420 eV | 80 | one point |  | −1735.08177 | 3.504 3.605 4.954 4.974 |
| VASP | supercell | r2scan+rvv10 | 420 eV | 80 | one point |  | −1688.74805 | 3.255 3.364 4.639 4.692 |
| VASP | supercell | r2scan+rvv10 | 420 eV | 80 | one point | +2 | −1693.13663 | 3.216 3.403 4.208 4.637 |
| VASP | supercell | r2scan+rvv10 | 420 eV | 80 | one point | -2 | −1679.20713 | 3.273 3.890 4.693 4.749 |
| VASP | supercell | r2scan+rvv10 | 420 eV | 80 | one point | -1 | −1684.35358 | 3.336 4.264 4.738 4.757; 3.293 3.341 4.747 4.767 |
| VASP | supercell distorted for a carrier | pbesol | 420 eV | 80 | one point |  | −632.12718 | 3.414 3.535 4.633 4.705 |
| VASP | supercell distorted for a carrier | pbesol | 420 eV | 80 | one point |  | −632.06369 | 3.410 3.538 4.609 4.675 |
| VASP | supercell | pbesol | 420 eV | 80 | one point |  | −632.11198 | 3.607 3.712 4.897 4.901 |
